# A search for the first reaction for F1-1: Sr2CdSi6Pb3O18

Its self-consistent runs, the preliminary ones and those for corrections included. Energies and band edges depend on the cutoff and k-points, and different programs and functionals share no zero
| Program | Functional | Cutoff (eV) | Cell | Å³/atom | k-points | Energy (eV) | Pressure (GPa) | Largest force (eV/Å) |
| --- | --- | --- | --- | --- | --- | --- | --- | --- |
| VASP | r2scan+rvv10 (spin) | 500 | Cd12Si12O36 | 12.807 | 5 | −692.58253 |  | 0.1661 |
| VASP | r2scan+rvv10 | 600 | Cd12Si12O36 | 12.590 | 4 | −692.69204 | 0.009 | 0.0105 |
| VASP | r2scan+rvv10 | 600 | Cd12Si12O36 | 12.590 | 13 | −692.69547 | 0.006 | 0.0107 |
| VASP | r2scan+rvv10 (spin) | 500 | Si12Pb12O36 | 15.133 | 4 | −1122.52062 |  | 0.1347 |
| VASP | r2scan+rvv10 | 600 | Si12Pb12O36 | 14.601 | 4 | −1122.73756 | 0.036 | 0.0083 |
| VASP | r2scan+rvv10 | 600 | Si12Pb12O36 | 14.601 | 13 | −1122.73753 | 0.019 | 0.0084 |
| VASP | r2scan+rvv10 (spin) | 500 | Sr4Si6Pb2O18 | 14.524 | 10 | −435.36730 |  | 0.1263 |
| VASP | r2scan+rvv10 | 600 | Sr4Si6Pb2O18 | 14.232 | 7 | −435.44160 | −0.001 | 0.0368 |
| VASP | r2scan+rvv10 | 600 | Sr4Si6Pb2O18 | 14.232 | 31 | −435.44196 | −0.001 | 0.0361 |
| VASP | r2scan+rvv10 (spin) | 500 | Si3O6 | 12.652 | 13 | −88.07432 |  | 0.0494 |
| VASP | r2scan+rvv10 | 600 | Si3O6 | 12.206 | 7 | −88.09408 | −0.076 | 0.0245 |
| VASP | r2scan+rvv10 | 600 | Si3O6 | 12.206 | 27 | −88.09413 | −0.072 | 0.0242 |
| VASP | r2scan+rvv10 (spin) | 500 | Cd4Si2O8 | 12.516 | 12 | −172.08434 |  | 0.0342 |
| VASP | r2scan+rvv10 | 600 | Cd4Si2O8 | 12.367 | 7 | −172.08360 | −0.014 | 0.0039 |
| VASP | r2scan+rvv10 | 600 | Cd4Si2O8 | 12.367 | 28 | −172.09028 | −0.012 | 0.0046 |
| VASP | r2scan+rvv10 (spin) | 500 | Sr6Si6O18 | 14.964 | 6 | −372.47990 |  | 0.1461 |
| VASP | r2scan+rvv10 | 600 | Sr6Si6O18 | 14.727 | 6 | −372.52200 | −0.017 | 0.0050 |
| VASP | r2scan+rvv10 | 600 | Sr6Si6O18 | 14.727 | 20 | −372.52221 | −0.023 | 0.0053 |
| VASP | r2scan+rvv10 (spin) | 500 | Cd2Si12Pb16O42 | 15.935 | 4 | −1435.55607 |  | 0.1085 |
| VASP | r2scan+rvv10 | 600 | Cd2Si12Pb16O42 | 14.892 | 2 | −1436.61924 | −0.055 | 0.0249 |
| VASP | r2scan+rvv10 | 600 | Cd2Si12Pb16O42 | 14.892 | 5 | −1436.62429 | −0.106 | 0.0243 |
| VASP | r2scan+rvv10 (spin) | 500 | Pb4O8 | 13.766 | 12 | −280.52126 |  | 0.0441 |
| VASP | r2scan+rvv10 | 600 | Pb4O8 | 13.588 | 16 | −280.52996 | −0.017 | 0.0040 |
| VASP | r2scan+rvv10 | 600 | Pb4O8 | 13.588 | 63 | −280.52738 | −0.116 | 0.0038 |
